# Phonons of BeCl2 in DFT: BeXe5Cl12

Calculated with VASP (r²SCAN+rVV10) and phonopy.

## The displacements

| Run | Atom | Displacement (Å) | Energy above the undisplaced cell (meV) | Restoring force over displacement (eV/Å²) | Electronic steps |
| --- | --- | --- | --- | --- | --- |
| 1 | Be 1 | −0.0200 0.0000 0.0000 | 1.88 | 8.977 | 9 |
| 2 | Be 1 | 0.0000 0.0200 0.0000 | 1.83 | 9.249 | 9 |
| 3 | Be 1 | 0.0090 −0.0090 −0.0155 | 1.67 | 8.371 | 9 |
| 4 | Cl 17 | 0.0090 −0.0090 −0.0155 | 0.68 | 3.414 | 9 |
| 5 | Cl 17 | 0.0000 0.0200 0.0000 | 1.46 | 7.202 | 9 |
| 6 | Cl 19 | 0.0090 −0.0090 −0.0155 | 1.20 | 6.021 | 9 |
| 7 | Cl 19 | −0.0200 0.0000 0.0000 | 1.06 | 5.154 | 9 |
| 8 | Cl 20 | −0.0200 0.0000 0.0000 | 1.47 | 8.470 | 9 |
| 9 | Cl 20 | 0.0000 0.0200 0.0000 | 1.29 | 6.430 | 9 |
| 10 | Cl 20 | 0.0090 −0.0090 −0.0155 | 0.83 | 3.671 | 9 |
| 11 | Be 1 | 0.0200 0.0000 0.0000 | 1.75 | 8.989 | 9 |
| 12 | Be 1 | 0.0000 −0.0200 0.0000 | 1.90 | 9.203 | 9 |
| 13 | Be 1 | −0.0090 0.0090 0.0155 | 1.83 | 8.920 | 9 |
| 14 | Cl 17 | −0.0090 0.0090 0.0155 | 0.72 | 3.381 | 9 |
| 15 | Cl 19 | −0.0090 0.0090 0.0155 | 1.24 | 5.960 | 9 |
| 16 | Cl 20 | 0.0200 0.0000 0.0000 | 1.91 | 8.238 | 9 |
| 17 | Cl 20 | 0.0000 −0.0200 0.0000 | 1.33 | 6.495 | 9 |
| 18 | Cl 20 | −0.0090 0.0090 0.0155 | 0.69 | 3.689 | 9 |
| 19 | Cl 17 | 0.0000 −0.0200 0.0000 | 1.46 | 7.208 | 9 |
| 20 | Cl 19 | 0.0200 0.0000 0.0000 | 1.05 | 5.149 | 9 |

## The run that the report quotes

```
DAV:   3    -0.334218884002E+03    0.58689E-02   -0.48883E-02   408   0.542E-01    0.618E-01
DAV:   4    -0.334220050946E+03   -0.11669E-02   -0.34030E-03   432   0.158E-01    0.127E-01
DAV:   5    -0.334219925659E+03    0.12529E-03   -0.70748E-04   424   0.540E-02    0.509E-02
DAV:   6    -0.334219939947E+03   -0.14287E-04   -0.52364E-05   416   0.180E-02    0.254E-02
DAV:   7    -0.334219938109E+03    0.18379E-05   -0.11620E-05   408   0.107E-02    0.118E-02
DAV:   8    -0.334219940739E+03   -0.26304E-05   -0.16825E-06   288   0.358E-03    0.712E-03
DAV:   9    -0.334219942084E+03   -0.13447E-05   -0.74330E-07   256   0.226E-03
   1 F= -.33421994E+03 E0= -.33421994E+03  d E =-.601733E-23
```

```
  FREE ENERGIE OF THE ION-ELECTRON SYSTEM (eV)
  ---------------------------------------------------
  free  energy   TOTEN  =      -334.21994208 eV

  energy  without entropy=     -334.21994208  energy(sigma->0) =     -334.21994208
 POSITION                                       TOTAL-FORCE (eV/Angst)
 -----------------------------------------------------------------------------------
     -3.92408      0.99981     -5.67763        -0.001323     -0.183087      0.003869
     -6.53861     -0.97981     -5.67763         0.011701      0.004898     -0.010144
     -4.25153     -1.30727     -3.37254         0.014962      0.007368     -0.014364
     -0.97981      1.30727     -1.15255        -0.000712      0.001358     -0.002415
     -6.21116      3.92408     -1.15255        -0.000206     -0.001348      0.000307
     -1.30727      0.97981     -7.89762         0.007136     -0.014565     -0.005503
      1.30727     -0.97981     -7.89762         0.006480     -0.002058      0.002494
     -1.30727      6.21116     -5.67763        -0.003218      0.005858     -0.003383
      3.92408      4.25153     -7.89762        -0.004143     -0.000908     -0.000051
     -4.25153      6.53861     -1.15255         0.007702      0.003171     -0.004049
     -6.21116      1.30727     -3.37254        -0.014972     -0.017577      0.012975
      1.30727      4.25153     -5.67763         0.003237     -0.000445     -0.002029
     -9.48287      9.15542     -1.15255         0.000719     -0.001824     -0.004291
     -3.92408     -4.25153     -7.89762         0.004668      0.005048      0.002322
     -0.97981      3.92408     -3.37254        -0.000859     -0.002473      0.004430
      0.97981      6.53861     -3.37254         0.000656      0.004105      0.001496
     -3.16064      7.84701     -2.26254         0.001422     -0.004172      0.005156
     -2.07070      2.61567     -2.26254        -0.003977      0.001315      0.000002
      0.00000      5.23134     -2.16252        -0.000139     -0.000695     -0.002435
     -2.88861      5.54399     -0.01203        -0.013906      0.001316     -0.003226
     -4.91869      2.34274     -4.53711        -0.019602      0.057377      0.023805
     -0.00000      0.00000     -2.36256         0.000812     -0.000470      0.002058
     -7.57408      4.91869     -0.01203         0.011099      0.001903     -0.001209
     -8.11995     10.15003     -0.01203        -0.011318     -0.000772     -0.002406
     -2.61567      2.07070     -6.78763         0.025934      0.058811     -0.022818
     -5.23134      5.23134     -6.68760        -0.000504     -0.000957      0.000212
     -2.88861     -0.31265     -4.51306        -0.047127      0.041971     -0.023054
     -2.34274      4.91869     -4.51306         0.010457     -0.001406      0.003399
     -8.39198      7.84701     -2.26254         0.003510     -0.000141      0.001008
     -5.23134      0.00000     -6.88765         0.019938      0.027466      0.028775
     -2.61567     -3.16064     -6.78763        -0.000382      0.001616     -0.000830
      4.91869      2.88861     -9.03814         0.000081      0.010953      0.003793
     -5.23134      5.23134     -2.36256        -0.001281     -0.001135      0.000234
     -0.31265      7.57408     -4.53711        -0.000082     -0.013602     -0.002392
     -4.91869     -2.88861     -9.03814         0.000770     -0.012556      0.002874
     -7.57408      0.31265     -4.51306         0.012154      0.006770      0.007387
     -0.31265      2.34274     -9.03814        -0.005318     -0.011039      0.007253
      2.61567     -2.07070     -6.78763        -0.003705     -0.004448     -0.001958
     -7.30204      2.61567     -2.26254        -0.000108     -0.001171     -0.003966
      0.31265      2.88861     -4.53711         0.000632      0.010848     -0.003203
     -2.34274      0.31265     -0.01203         0.011394      0.000457     -0.002139
     -5.54399     -2.34274     -4.53711        -0.003220      0.008510     -0.001222
     -0.00000      5.23134     -6.88765         0.000342     -0.000860      0.001986
      2.34274      5.54399     -4.51306        -0.011757     -0.000072      0.002109
      0.31265     -2.34274     -9.03814        -0.000254      0.011060      0.001830
     -5.23134     -0.00000     -2.16252        -0.004425      0.006962     -0.001397
      2.61567      3.16064     -6.78763         0.000143     -0.004169     -0.000242
      0.00000     -0.00000     -6.68760        -0.003411      0.002808     -0.001050
 -----------------------------------------------------------------------------------
    total drift:                                0.000231      0.000134      0.000032
```

## Frequencies at the wave vectors that the supercell holds, in THz

Further known sources of error: the phonons' missing dipole–dipole term.
